# More states and competing phases in DFT: CsRbAgBrF2

DFT here is VASP in r²SCAN+rVV10.

S302, as DFT relaxed it:
Pc; a 10.052, b 3.956, c 7.443, α 90.0, β 100.7, γ 90.0
Cs 2a 0.972 0.500 0.494
Rb 2a 0.305 0.000 0.577
Ag 2a 0.593 0.501 0.400
Br 2a 0.685 0.060 0.672
F 2a 0.080 0.001 0.271
F 2a 0.367 0.500 0.342
Cs has 8 Br/F at 2.91–4.05 Å; Rb has 7 Br/F at 2.78–3.76 Å; Ag has 5 Br/F at 2.23–3.04 Å.

The relaxation of S302 on the coarser k-mesh, printed by the script:
step   energy/eV  volume/Å³  force/(eV/Å)  pressure/GPa  cycles
   1  -183.80984    291.709        0.0798         0.158      12
   2  -183.80164    285.912        0.0824         0.708      14
   3  -183.81971    290.891        0.0113         0.011      15

VASP's OSZICAR for S302, on the final 6×3×3 k-mesh:
       N       E                     dE             d eps       ncg     rms          rms(c)
DAV:   1    -0.184190953887E+03   -0.18419E+03   -0.50907E+00  4416   0.216E+01    0.694E+00
DAV:   2    -0.184018604160E+03    0.17235E+00   -0.11281E+00  4784   0.757E+00    0.736E+00
DAV:   3    -0.183976208533E+03    0.42396E-01   -0.15049E-01  5512   0.260E+00    0.250E+00
DAV:   4    -0.183889301052E+03    0.86907E-01   -0.62977E-02  5056   0.281E+00    0.209E+00
DAV:   5    -0.183832302479E+03    0.56999E-01   -0.92813E-02  5368   0.324E+00    0.291E+00
DAV:   6    -0.183826840503E+03    0.54620E-02   -0.32627E-02  4920   0.133E+00    0.271E+00
DAV:   7    -0.183825047237E+03    0.17933E-02   -0.49656E-03  4592   0.583E-01    0.164E+00
DAV:   8    -0.183825286827E+03   -0.23959E-03   -0.18511E-03  5320   0.291E-01    0.636E-01
DAV:   9    -0.183825261001E+03    0.25826E-04   -0.41494E-04  5200   0.286E-01    0.619E-01
DAV:  10    -0.183825222916E+03    0.38085E-04   -0.23184E-04  4864   0.122E-01    0.196E-01
DAV:  11    -0.183825231748E+03   -0.88316E-05   -0.70970E-05  4704   0.812E-02    0.798E-02
DAV:  12    -0.183825234556E+03   -0.28088E-05   -0.57263E-06  2720   0.291E-02
   1 F= -.18382523E+03 E0= -.18382523E+03  d E =-.145561E-19

S2, as DFT relaxed it:
P1; a 7.882, b 10.484, c 14.594, α 90.0, β 96.7, γ 90.0
Cs 0.013 0.222 0.375
Cs 0.264 0.777 0.628
Cs 0.265 0.224 0.122
Cs 0.515 0.776 0.373
Cs 0.514 0.223 0.876
Cs 0.890 0.559 0.502
Cs 0.764 0.776 0.122
Cs 0.765 0.220 0.625
Rb 0.389 0.440 0.500
Rb 0.140 0.556 0.246
Rb 0.014 0.776 0.876
Rb 0.639 0.441 0.249
Rb 0.391 0.559 0.999
Rb 0.890 0.444 0.998
Rb 0.637 0.558 0.752
Rb 0.139 0.444 0.751
Ag 0.514 0.812 0.875
Ag 0.505 0.184 0.372
Ag 0.763 0.813 0.626
Ag 0.767 0.188 0.122
Ag 0.017 0.810 0.372
Ag 0.014 0.189 0.874
Ag 0.264 0.810 0.126
Ag 0.270 0.183 0.630
Br 0.645 0.948 0.753
Br 0.890 0.049 0.998
Br 0.890 0.942 0.499
Br 0.138 0.047 0.752
Br 0.141 0.949 0.249
Br 0.389 0.051 0.501
Br 0.381 0.946 0.998
Br 0.640 0.054 0.248
F 0.206 0.648 0.430
F 0.834 0.649 0.307
F 0.946 0.352 0.184
F 0.330 0.352 0.313
F 0.446 0.646 0.184
F 0.083 0.650 0.057
F 0.197 0.353 0.935
F 0.584 0.353 0.063
F 0.703 0.651 0.933
F 0.325 0.650 0.817
F 0.447 0.352 0.686
F 0.832 0.352 0.813
F 0.944 0.655 0.699
F 0.573 0.650 0.569
F 0.691 0.345 0.434
F 0.087 0.345 0.567
Cs has 7 or 8 Br/F at 2.83–4.02 Å; Rb has 6 or 8 Br/F at 2.72–3.71 Å (and the next at 4.06); Ag has 4 Br/F at 2.33–2.60 Å.

The relaxation of S2 on the coarser k-mesh, printed by the script:
step   energy/eV  volume/Å³  force/(eV/Å)  pressure/GPa  cycles
   1  -735.88113   1196.086        0.0538         0.185      18
   2  -735.85259    1220.15        0.0501        -0.299      16
   3  -735.89814   1197.793        0.0245         0.044      43

VASP's OSZICAR for S2, on the final 3×2×2 k-mesh:
       N       E                     dE             d eps       ncg     rms          rms(c)
DAV:   1     0.744077308712E+04    0.74408E+04   -0.23896E+05  4960   0.178E+03
DAV:   2     0.575240970192E+03   -0.68655E+04   -0.65567E+04  6410   0.800E+02
DAV:   3    -0.811149289495E+03   -0.13864E+04   -0.13328E+04  7800   0.382E+02
DAV:   4    -0.945737416437E+03   -0.13459E+03   -0.12764E+03  7770   0.134E+02
DAV:   5    -0.958222888616E+03   -0.12485E+02   -0.12107E+02  7740   0.345E+01
DAV:   6    -0.960699362282E+03   -0.24765E+01   -0.24538E+01  8140   0.109E+01    0.120E+02
DAV:   7    -0.773760932316E+03    0.18694E+03   -0.61417E+01  6630   0.370E+01    0.476E+01
DAV:   8    -0.761479121314E+03    0.12282E+02   -0.14131E+01  8300   0.155E+01    0.504E+01
DAV:   9    -0.752756335902E+03    0.87228E+01   -0.63992E+00  7910   0.127E+01    0.514E+01
DAV:  10    -0.740737109882E+03    0.12019E+02   -0.16763E+01  7810   0.220E+01    0.436E+01
DAV:  11    -0.737172243465E+03    0.35649E+01   -0.15061E+01  7500   0.150E+01    0.261E+01
DAV:  12    -0.737540341363E+03   -0.36810E+00   -0.23186E+00  7060   0.948E+00    0.154E+01
DAV:  13    -0.736460395549E+03    0.10799E+01   -0.14423E+00  6560   0.527E+00    0.112E+01
DAV:  14    -0.736100982496E+03    0.35941E+00   -0.75210E+00  8030   0.152E+01    0.250E+01
DAV:  15    -0.736283701367E+03   -0.18272E+00   -0.16999E+00  6170   0.345E+00    0.260E+01
DAV:  16    -0.736069386781E+03    0.21431E+00   -0.22067E-01  7950   0.332E+00    0.244E+01
DAV:  17    -0.735930176653E+03    0.13921E+00   -0.49756E-01  7230   0.327E+00    0.134E+01
DAV:  18    -0.735928266465E+03    0.19102E-02   -0.18889E-01  7910   0.202E+00    0.510E+00
DAV:  19    -0.735925925959E+03    0.23405E-02   -0.19517E-02  7630   0.965E-01    0.454E+00
DAV:  20    -0.735923353013E+03    0.25729E-02   -0.12382E-01  8150   0.283E+00    0.528E+00
DAV:  21    -0.735919582305E+03    0.37707E-02   -0.44191E-02  6590   0.985E-01    0.362E+00
DAV:  22    -0.735919298685E+03    0.28362E-03   -0.37190E-03  7690   0.233E-01    0.392E+00
DAV:  23    -0.735921527241E+03   -0.22286E-02   -0.24395E-03  6590   0.200E-01    0.277E+00
DAV:  24    -0.735918688356E+03    0.28389E-02   -0.17861E-03  7540   0.218E-01    0.116E+00
DAV:  25    -0.735920876985E+03   -0.21886E-02   -0.22081E-03  7290   0.329E-01    0.190E+00
DAV:  26    -0.735920326901E+03    0.55008E-03   -0.11751E-03  6560   0.142E-01    0.173E+00
DAV:  27    -0.735917764998E+03    0.25619E-02   -0.10220E-03  7140   0.212E-01    0.109E+00
DAV:  28    -0.735917476319E+03    0.28868E-03   -0.21762E-04  5740   0.461E-02    0.865E-01
DAV:  29    -0.735917436765E+03    0.39555E-04   -0.15692E-05  2980   0.237E-02    0.861E-01
DAV:  30    -0.735917390258E+03    0.46506E-04   -0.74159E-06  2880   0.151E-02    0.857E-01
DAV:  31    -0.735917620513E+03   -0.23025E-03   -0.73235E-06  2860   0.261E-02    0.846E-01
DAV:  32    -0.735912448808E+03    0.51717E-02   -0.10327E-02  7200   0.636E-01    0.606E-01
DAV:  33    -0.735912554579E+03   -0.10577E-03   -0.15894E-03  5020   0.106E-01    0.651E-01
DAV:  34    -0.735912637198E+03   -0.82619E-04   -0.86745E-05  4870   0.371E-02    0.648E-01
DAV:  35    -0.735912128506E+03    0.50869E-03   -0.48283E-04  6880   0.163E-01    0.445E-01
DAV:  36    -0.735911942910E+03    0.18560E-03   -0.41970E-04  7450   0.105E-01    0.311E-01
DAV:  37    -0.735911861606E+03    0.81304E-04   -0.55010E-05  3740   0.585E-02    0.301E-01
DAV:  38    -0.735911823609E+03    0.37997E-04   -0.77808E-05  4090   0.430E-02    0.288E-01
DAV:  39    -0.735911837897E+03   -0.14288E-04   -0.26238E-05  3240   0.214E-02
   1 F= -.73591184E+03 E0= -.73591184E+03  d E =-.154707E-17

AgF, as DFT relaxed it:
Fm-3m; a 4.890, b 4.890, c 4.890, α 90.0, β 90.0, γ 90.0
Ag 4a 0.000 0.000 0.000
F 4b 0.500 0.000 0.000
Ag has 6 F at 2.44 Å.

The relaxation of AgF on the coarser k-mesh, printed by the script:
step  energy/eV  volume/Å³  force/(eV/Å)  pressure/GPa  cycles
   1   -23.8529     29.816             0        -1.659       8
   2  -23.85615     29.224             0        -0.167      10

VASP's OSZICAR for AgF, on the final 12×12×12 k-mesh:
       N       E                     dE             d eps       ncg     rms          rms(c)
DAV:   1    -0.238880862688E+02   -0.23888E+02   -0.51286E-01  6432   0.917E+00    0.120E+00
DAV:   2    -0.238573841175E+02    0.30702E-01   -0.55463E-02  7304   0.399E+00    0.412E-01
DAV:   3    -0.238563108480E+02    0.10733E-02   -0.35569E-03  7184   0.628E-01    0.208E-01
DAV:   4    -0.238559164564E+02    0.39439E-03   -0.57290E-04  6240   0.372E-01    0.251E-02
DAV:   5    -0.238559010167E+02    0.15440E-04   -0.53557E-05  7888   0.996E-02    0.113E-02
DAV:   6    -0.238559060415E+02   -0.50248E-05   -0.36608E-06  6032   0.136E-02    0.397E-03
DAV:   7    -0.238559067433E+02   -0.70181E-06   -0.23761E-07  4096   0.707E-03    0.425E-04
DAV:   8    -0.238559067535E+02   -0.10178E-07   -0.10538E-07  3720   0.374E-03
   1 F= -.23855907E+02 E0= -.23855525E+02  d E =-.763883E-03

CsBr, as DFT relaxed it:
Pm-3m; a 4.263, b 4.263, c 4.263, α 90.0, β 90.0, γ 90.0
Cs 1a 0.000 0.000 0.000
Br 1b 0.500 0.500 0.500
Cs has 8 Br at 3.69 Å.

The relaxation of CsBr on the coarser k-mesh, printed by the script:
step  energy/eV  volume/Å³  force/(eV/Å)  pressure/GPa  cycles
   1  -43.42768     80.935             0        -0.665       9
   2  -43.43292     79.327             0        -0.361      11
   3  -43.43491     77.457             0         0.044      10

VASP's OSZICAR for CsBr, on the final 6×6×6 k-mesh:
       N       E                     dE             d eps       ncg     rms          rms(c)
DAV:   1    -0.434387894546E+02   -0.43439E+02   -0.44910E-01  1280   0.246E+00    0.141E+00
DAV:   2    -0.434363546541E+02    0.24348E-02   -0.10821E-02  1600   0.422E-01    0.872E-01
DAV:   3    -0.434358465063E+02    0.50815E-03   -0.52330E-03  1792   0.171E-01    0.295E-01
DAV:   4    -0.434358966982E+02   -0.50192E-04   -0.34048E-04  1296   0.653E-02    0.766E-02
DAV:   5    -0.434359060493E+02   -0.93510E-05   -0.97541E-06  1744   0.148E-02    0.162E-02
DAV:   6    -0.434359080311E+02   -0.19818E-05   -0.34230E-06  1392   0.513E-03    0.589E-03
DAV:   7    -0.434359087161E+02   -0.68499E-06   -0.36392E-07  1504   0.235E-03    0.148E-03
DAV:   8    -0.434359084101E+02    0.30595E-06   -0.13359E-08   720   0.464E-04
   1 F= -.43435908E+02 E0= -.43435908E+02  d E =-.601628E-21

RbBr, as DFT relaxed it:
Fm-3m; a 6.853, b 6.853, c 6.853, α 90.0, β 90.0, γ 90.0
Rb 4a 0.000 0.000 0.000
Br 4b 0.500 0.000 0.000
Rb has 6 Br at 3.43 Å.

The relaxation of RbBr on the coarser k-mesh, printed by the script:
step  energy/eV  volume/Å³  force/(eV/Å)  pressure/GPa  cycles
   1  -32.89429     83.414             0        -0.489       9
   2  -32.89802     81.757             0        -0.214      11
   3  -32.89887     80.465             0         0.025      11

VASP's OSZICAR for RbBr, on the final 6×6×6 k-mesh:
       N       E                     dE             d eps       ncg     rms          rms(c)
DAV:   1    -0.328998671636E+02   -0.32900E+02   -0.36379E-01  1040   0.228E+00    0.658E+00
DAV:   2    -0.328989977096E+02    0.86945E-03   -0.30356E-02  1472   0.581E-01    0.302E+00
DAV:   3    -0.328990766098E+02   -0.78900E-04   -0.87501E-03  1568   0.271E-01    0.303E+00
DAV:   4    -0.328989811475E+02    0.95462E-04   -0.27062E-03  1504   0.129E-01    0.125E+00
DAV:   5    -0.328990518434E+02   -0.70696E-04   -0.55850E-04  1552   0.983E-02    0.674E-01
DAV:   6    -0.328990448835E+02    0.69600E-05   -0.52857E-05  1616   0.227E-02    0.764E-02
DAV:   7    -0.328990467674E+02   -0.18839E-05   -0.14421E-06  1232   0.505E-03    0.274E-02
DAV:   8    -0.328990472244E+02   -0.45698E-06   -0.46682E-07  1376   0.298E-03
   1 F= -.32899047E+02 E0= -.32899047E+02  d E =-.218080E-40

CsAgBr2, as DFT relaxed it:
Cmcm; a 4.553, b 19.919, c 5.835, α 90.0, β 90.0, γ 90.0
Cs 4c 0.500 0.584 0.250
Ag 4c 0.000 0.700 0.750
Br 4c 0.500 0.932 0.250
Br 4c 0.500 0.776 0.750
Cs has 8 Br at 3.60–3.78 Å (and the next at 4.81); Ag has 5 Br at 2.64–2.96 Å.

The relaxation of CsAgBr2 on the coarser k-mesh, printed by the script:
step   energy/eV  volume/Å³  force/(eV/Å)  pressure/GPa  cycles
   1  -152.30375    274.503        0.0742        -0.783      11
   2  -152.32141    269.049        0.0752        -0.398      12
   3  -152.33382    264.568         0.008         0.044      13

VASP's OSZICAR for CsAgBr2, on the final 5×4×3 k-mesh:
       N       E                     dE             d eps       ncg     rms          rms(c)
DAV:   1    -0.152385767484E+03   -0.15239E+03   -0.26277E+00  3696   0.130E+01    0.246E+00
DAV:   2    -0.152337821515E+03    0.47946E-01   -0.24394E-01  4400   0.816E+00    0.154E+00
DAV:   3    -0.152336683198E+03    0.11383E-02   -0.90207E-02  4400   0.270E+00    0.615E-01
DAV:   4    -0.152335633782E+03    0.10494E-02   -0.27755E-02  4120   0.276E+00    0.346E-01
DAV:   5    -0.152334998719E+03    0.63506E-03   -0.41724E-03  4168   0.936E-01    0.105E-01
DAV:   6    -0.152334961450E+03    0.37269E-04   -0.10137E-03  4424   0.370E-01    0.714E-02
DAV:   7    -0.152334975226E+03   -0.13776E-04   -0.16599E-04  3880   0.705E-02    0.226E-02
DAV:   8    -0.152334965840E+03    0.93858E-05   -0.14932E-05  3896   0.261E-02    0.181E-02
DAV:   9    -0.152334967146E+03   -0.13060E-05   -0.18741E-05  3224   0.576E-02
   1 F= -.15233497E+03 E0= -.15233497E+03  d E =-.271587E-22

Cs2AgBr3, as DFT relaxed it:
Pnma; a 13.658, b 4.692, c 14.284, α 90.0, β 90.0, γ 90.0
Cs 4c 0.987 0.750 0.175
Cs 4c 0.176 0.250 0.482
Ag 4c 0.256 0.250 0.196
Br 4c 0.134 0.250 0.049
Br 4c 0.223 0.750 0.290
Br 4c 0.443 0.250 0.139
Cs has 7 Br at 3.58–3.67 Å (and the next at 4.61); Ag has 4 Br at 2.68–2.74 Å.

The relaxation of Cs2AgBr3 on the coarser k-mesh, printed by the script:
step   energy/eV  volume/Å³  force/(eV/Å)  pressure/GPa  cycles
   1  -478.24584    950.005          0.02        -0.517      10
   2  -478.29179    931.128        0.0208        -0.226      13
   3  -478.30514    915.377        0.0047         0.044      10

VASP's OSZICAR for Cs2AgBr3, on the final 5×2×2 k-mesh:
       N       E                     dE             d eps       ncg     rms          rms(c)
DAV:   1    -0.478435985050E+03   -0.47844E+03   -0.67016E+00  4350   0.109E+01    0.429E+00
DAV:   2    -0.478349618545E+03    0.86367E-01   -0.48220E-01  5880   0.685E+00    0.282E+00
DAV:   3    -0.478349973316E+03   -0.35477E-03   -0.17793E-01  5250   0.202E+00    0.104E+00
DAV:   4    -0.478348256383E+03    0.17169E-02   -0.49456E-02  5400   0.244E+00    0.553E-01
DAV:   5    -0.478348391226E+03   -0.13484E-03   -0.96274E-03  5595   0.510E-01    0.256E-01
DAV:   6    -0.478347910197E+03    0.48103E-03   -0.25300E-03  5415   0.552E-01    0.143E-01
DAV:   7    -0.478348058459E+03   -0.14826E-03   -0.10610E-03  4860   0.105E-01    0.665E-02
DAV:   8    -0.478348023598E+03    0.34861E-04   -0.66551E-05  4350   0.598E-02    0.392E-02
DAV:   9    -0.478348031178E+03   -0.75804E-05   -0.87219E-05  4305   0.610E-02    0.849E-03
DAV:  10    -0.478348030617E+03    0.56123E-06   -0.53246E-06  2340   0.164E-02
   1 F= -.47834803E+03 E0= -.47834803E+03  d E =-.742453E-17

CsAg2Br3, as DFT relaxed it:
Cmcm; a 10.451, b 13.069, c 5.798, α 90.0, β 90.0, γ 90.0
Cs 4c 0.500 0.201 0.250
Ag 8e 0.180 0.000 0.000
Br 4c 0.500 0.615 0.250
Br 8g 0.299 0.860 0.250
Cs has 8 Br at 3.67–3.77 Å (and the next at 4.93); Ag has 4 Br at 2.65–2.81 Å.

The relaxation of CsAg2Br3 on the coarser k-mesh, printed by the script:
step   energy/eV  volume/Å³  force/(eV/Å)  pressure/GPa  cycles
   1  -217.39328    422.922        0.0648        -0.708      10
   2  -217.42862    414.504        0.0609        -0.505      11
   3  -217.47035    400.038        0.0183        -0.163      12
   4  -217.47346    394.366        0.0115         0.058      13
   5  -217.47418    395.961        0.0016         0.009      13

VASP's OSZICAR for CsAg2Br3, on the final 4×3×3 k-mesh:
       N       E                     dE             d eps       ncg     rms          rms(c)
DAV:   1    -0.217578105919E+03   -0.21758E+03   -0.39358E+00  3056   0.169E+01    0.280E+00
DAV:   2    -0.217492716865E+03    0.85389E-01   -0.46706E-01  3336   0.935E+00    0.172E+00
DAV:   3    -0.217495284922E+03   -0.25681E-02   -0.14131E-01  3344   0.260E+00    0.775E-01
DAV:   4    -0.217494235991E+03    0.10489E-02   -0.40232E-02  3200   0.291E+00    0.423E-01
DAV:   5    -0.217493155823E+03    0.10802E-02   -0.66298E-03  3320   0.110E+00    0.561E-02
DAV:   6    -0.217493230532E+03   -0.74708E-04   -0.91269E-04  3448   0.193E-01    0.607E-02
DAV:   7    -0.217493272123E+03   -0.41591E-04   -0.73051E-05  2704   0.370E-02    0.257E-02
DAV:   8    -0.217493256549E+03    0.15574E-04   -0.63132E-06  1872   0.303E-02    0.149E-02
DAV:   9    -0.217493261662E+03   -0.51126E-05   -0.10907E-05  2048   0.279E-02    0.408E-03
DAV:  10    -0.217493261240E+03    0.42210E-06   -0.35122E-06  1392   0.167E-02
   1 F= -.21749326E+03 E0= -.21749326E+03  d E =-.490719E-48

Rb2AgBr3, as DFT relaxed it:
Pnma; a 9.471, b 4.641, c 18.512, α 90.0, β 90.0, γ 90.0
Rb 4c 0.424 0.750 0.212
Rb 4c 0.753 0.750 0.541
Ag 4c 0.627 0.250 0.366
Br 4c 0.616 0.750 0.928
Br 4c 0.690 0.250 0.224
Br 4c 0.505 0.250 0.599
Rb has 7 Br at 3.37–3.58 Å (and the next at 4.57); Ag has 4 Br at 2.69–2.72 Å.

The relaxation of Rb2AgBr3 on the coarser k-mesh, printed by the script:
step   energy/eV  volume/Å³  force/(eV/Å)  pressure/GPa  cycles
   1  -394.25898    846.452        0.0331        -0.535      12
   2  -394.30593    829.635        0.0333        -0.227      16
   3  -394.32585    813.775        0.0083         0.035      25

VASP's OSZICAR for Rb2AgBr3, on the final 5×3×2 k-mesh:
       N       E                     dE             d eps       ncg     rms          rms(c)
DAV:   1    -0.394381967018E+03   -0.39438E+03   -0.56811E+00  4710   0.104E+01    0.317E+01
DAV:   2    -0.394352807080E+03    0.29160E-01   -0.57319E-01  6270   0.431E+00    0.280E+00
DAV:   3    -0.394361419441E+03   -0.86124E-02   -0.20838E-01  6660   0.201E+00    0.152E+01
DAV:   4    -0.394361998139E+03   -0.57870E-03   -0.49580E-02  6120   0.151E+00    0.194E+00
DAV:   5    -0.394365261330E+03   -0.32632E-02   -0.30430E-02  5880   0.600E-01    0.171E+01
DAV:   6    -0.394357611142E+03    0.76502E-02   -0.35931E-02  6000   0.122E+00    0.375E+00
DAV:   7    -0.394357746258E+03   -0.13512E-03   -0.46693E-03  5040   0.195E-01    0.125E+00
DAV:   8    -0.394357826298E+03   -0.80040E-04   -0.18108E-03  6600   0.897E-02    0.117E+00
DAV:   9    -0.394357785374E+03    0.40924E-04   -0.25172E-04  5010   0.551E-02    0.158E-01
DAV:  10    -0.394357791955E+03   -0.65807E-05   -0.12259E-04  5640   0.709E-02    0.732E-01
DAV:  11    -0.394357799809E+03   -0.78539E-05   -0.40418E-05  3840   0.526E-02    0.310E-01
DAV:  12    -0.394357794965E+03    0.48435E-05   -0.34059E-05  3675   0.218E-02
   1 F= -.39435779E+03 E0= -.39435779E+03  d E =-.747765E-59

RbAgBr2, as DFT relaxed it:
Cmcm; a 4.275, b 20.002, c 5.751, α 90.0, β 90.0, γ 90.0
Rb 4c 0.500 0.922 0.750
Ag 4c 0.000 0.801 0.250
Br 4c 0.500 0.566 0.750
Br 4c 0.500 0.713 0.250
Rb has 8 Br at 3.43–3.60 Å; Ag has 5 Br at 2.66–2.89 Å.

The relaxation of RbAgBr2 on the coarser k-mesh, printed by the script:
step   energy/eV  volume/Å³  force/(eV/Å)  pressure/GPa  cycles
   1  -131.14773    255.106        0.0796        -0.684      14
   2  -131.16482    250.033         0.081         -0.29      16
   3  -131.18387    245.883        0.0119         0.031      19

VASP's OSZICAR for RbAgBr2, on the final 6×4×3 k-mesh:
       N       E                     dE             d eps       ncg     rms          rms(c)
DAV:   1    -0.131348932811E+03   -0.13135E+03   -0.31107E+00  4424   0.162E+01    0.211E+00
DAV:   2    -0.131279976389E+03    0.68956E-01   -0.70582E-01  4480   0.546E+00    0.238E+00
DAV:   3    -0.131247602262E+03    0.32374E-01   -0.95743E-02  5680   0.213E+00    0.297E+00
DAV:   4    -0.131238523149E+03    0.90791E-02   -0.15367E-02  5096   0.850E-01    0.259E+00
DAV:   5    -0.131189837010E+03    0.48686E-01   -0.10176E-01  5256   0.394E+00    0.346E+00
DAV:   6    -0.131190451035E+03   -0.61403E-03   -0.44784E-02  4944   0.108E+00    0.243E+00
DAV:   7    -0.131188415436E+03    0.20356E-02   -0.11298E-02  5016   0.102E+00    0.375E+00
DAV:   8    -0.131186979880E+03    0.14356E-02   -0.44692E-03  4872   0.298E-01    0.447E-01
DAV:   9    -0.131186754462E+03    0.22542E-03   -0.14139E-03  4528   0.188E-01    0.182E-01
DAV:  10    -0.131186804267E+03   -0.49805E-04   -0.46149E-04  5448   0.906E-02    0.104E+00
DAV:  11    -0.131186795393E+03    0.88743E-05   -0.23394E-04  4696   0.567E-02    0.522E-02
DAV:  12    -0.131186797866E+03   -0.24726E-05   -0.11851E-05  3152   0.317E-02    0.727E-02
DAV:  13    -0.131186796790E+03    0.10758E-05   -0.68258E-06  3184   0.160E-02
   1 F= -.13118680E+03 E0= -.13118680E+03  d E =-.201149E-73

Ag2F, as DFT relaxed it:
P-3m1; a 2.967, b 2.967, c 5.712, α 90.0, β 90.0, γ 120.0
Ag 2d 0.333 0.667 0.693
F 1a 0.000 0.000 0.000
Ag has 3 F at 2.45 Å.

The relaxation of Ag2F on the coarser k-mesh, printed by the script:
step  energy/eV  volume/Å³  force/(eV/Å)  pressure/GPa  cycles
   1  -42.91649     44.502        0.1475        -1.942       9
   2  -42.92435     43.544        0.0153         0.033      12

VASP's OSZICAR for Ag2F, on the final 13×13×6 k-mesh:
       N       E                     dE             d eps       ncg     rms          rms(c)
DAV:   1    -0.429441119439E+02   -0.42944E+02   -0.72318E-01 11888   0.118E+01    0.120E+00
DAV:   2    -0.429170186494E+02    0.27093E-01   -0.80432E-02 13472   0.490E+00    0.544E-01
DAV:   3    -0.429167253024E+02    0.29335E-03   -0.39252E-03 11888   0.570E-01    0.278E-01
DAV:   4    -0.429161225534E+02    0.60275E-03   -0.79197E-04 12328   0.432E-01    0.271E-02
DAV:   5    -0.429161193556E+02    0.31978E-05   -0.61716E-05 14240   0.111E-01    0.163E-02
DAV:   6    -0.429161271620E+02   -0.78065E-05   -0.53999E-06  9456   0.204E-02    0.773E-03
DAV:   7    -0.429161287357E+02   -0.15737E-05   -0.13995E-06  7736   0.248E-02    0.177E-03
DAV:   8    -0.429161295154E+02   -0.77968E-06   -0.25644E-07  5364   0.110E-02
   1 F= -.42916130E+02 E0= -.42915527E+02  d E =-.120529E-02

Cs2AgF4, as DFT relaxed it:
I4/mmm; a 4.472, b 4.472, c 14.286, α 90.0, β 90.0, γ 90.0
Cs 4e 0.500 0.500 0.856
Ag 2a 0.000 0.000 0.000
F 4e 0.500 0.500 0.649
F 4c 0.000 0.500 0.000
Cs has 9 F at 2.95–3.16 Å; Ag has 6 F at 2.13–2.24 Å.

The relaxation of Cs2AgF4 on the coarser k-mesh, printed by the script:
step  energy/eV  volume/Å³  force/(eV/Å)  pressure/GPa  cycles
   1  -98.95854    140.105        0.1226         0.114      19
   2  -98.95875    142.926        0.1129        -0.758      17
   3  -98.97381    140.954        0.0217         0.444      14
   4   -98.9514    141.734        0.3985         0.993      15
   5  -98.98087    142.171        0.0203         0.145      14
   6  -98.98155    142.879        0.0125         0.046      18
   7  -98.98153     142.98        0.0065        -0.335      21
   8  -98.98133    142.837        0.0233        -0.075      14
   9  -98.98158    142.872        0.0005        -0.037      16

VASP's OSZICAR for Cs2AgF4, on the final 8×8×5 k-mesh:
       N       E                     dE             d eps       ncg     rms          rms(c)
DAV:   1     0.110115158211E+04    0.11012E+04   -0.31387E+04 17640   0.163E+03
DAV:   2     0.710639294408E+02   -0.10301E+04   -0.98004E+03 24104   0.754E+02
DAV:   3    -0.119329341196E+03   -0.19039E+03   -0.17996E+03 28768   0.308E+02
DAV:   4    -0.130708721658E+03   -0.11379E+02   -0.10946E+02 28008   0.972E+01
DAV:   5    -0.131158862889E+03   -0.45014E+00   -0.44385E+00 28688   0.177E+01
DAV:   6    -0.131182076435E+03   -0.23214E-01   -0.23102E-01 27602   0.385E+00    0.157E+01
DAV:   7    -0.101173146932E+03    0.30009E+02   -0.15098E+01 25200   0.403E+01    0.993E+00
DAV:   8    -0.989106539806E+02    0.22625E+01   -0.76078E+00 28600   0.352E+01    0.586E+00
DAV:   9    -0.990017438005E+02   -0.91090E-01   -0.97923E-01 23680   0.666E+00    0.496E+00
DAV:  10    -0.989559112944E+02    0.45833E-01   -0.41618E-01 24082   0.764E+00    0.143E+00
DAV:  11    -0.989699120004E+02   -0.14001E-01   -0.11223E-01 29304   0.358E+00    0.949E-01
DAV:  12    -0.989783935451E+02   -0.84815E-02   -0.17817E-02 25290   0.210E+00    0.490E-01
DAV:  13    -0.989798829988E+02   -0.14895E-02   -0.14813E-03 24952   0.376E-01    0.313E-01
DAV:  14    -0.989805392418E+02   -0.65624E-03   -0.14077E-03 22714   0.309E-01    0.158E-01
DAV:  15    -0.989806463295E+02   -0.10709E-03   -0.24387E-04 27120   0.268E-01    0.702E-02
DAV:  16    -0.989806505663E+02   -0.42367E-05   -0.76650E-05 26912   0.829E-02    0.477E-02
DAV:  17    -0.989806598761E+02   -0.93098E-05   -0.38258E-05 22328   0.131E-01    0.339E-02
DAV:  18    -0.989806587838E+02    0.10922E-05   -0.22651E-05 23562   0.106E-01    0.533E-03
DAV:  19    -0.989806592811E+02   -0.49728E-06   -0.24664E-06 14288   0.203E-02
   1 F= -.98980659E+02 E0= -.98979515E+02  d E =-.228955E-02  mag=     0.9893

Ag, as DFT relaxed it:
Fm-3m; a 4.077, b 4.077, c 4.077, α 90.0, β 90.0, γ 90.0
Ag 4a 0.000 0.000 0.000
Ag has 12 neighbours at 2.88 Å.

The relaxation of Ag on the coarser k-mesh, printed by the script:
step  energy/eV  volume/Å³  force/(eV/Å)  pressure/GPa  cycles
   1  -18.77805     17.445             0        -3.073       8
   2  -18.78303     16.865             0         0.526      11
   3  -18.78316     16.947             0        -0.042      11

VASP's OSZICAR for Ag, on the final 14×14×14 k-mesh:
       N       E                     dE             d eps       ncg     rms          rms(c)
DAV:   1    -0.187787580766E+02   -0.18779E+02   -0.31800E-01  8416   0.785E+00    0.956E-01
DAV:   2    -0.187648944298E+02    0.13864E-01   -0.16032E-02  7904   0.272E+00    0.458E-01
DAV:   3    -0.187645590212E+02    0.33541E-03   -0.11151E-03  6632   0.341E-01    0.224E-01
DAV:   4    -0.187640733439E+02    0.48568E-03   -0.45088E-04  7256   0.281E-01    0.179E-02
DAV:   5    -0.187640850619E+02   -0.11718E-04   -0.10723E-05  6832   0.247E-02    0.825E-03
DAV:   6    -0.187640863339E+02   -0.12720E-05   -0.80777E-07  6624   0.837E-03    0.156E-03
DAV:   7    -0.187640861601E+02    0.17378E-06   -0.16397E-07  5536   0.361E-03
   1 F= -.18764086E+02 E0= -.18763301E+02  d E =-.157020E-02
